# A shear to the peak of the stress for F1-1: MgHg2B12O21

Its self-consistent runs, the preliminary ones and those for corrections included. Energies and band edges depend on the cutoff and k-points, and different programs and functionals share no zero. A gap that is reported also takes in k-points off these meshes
| Program | Functional | Cutoff (eV) | Cell | Å³/atom | k-points | Energy (eV) | Band edges on its mesh (eV) | Pressure (GPa) | Largest force (eV/Å) |
| --- | --- | --- | --- | --- | --- | --- | --- | --- | --- |
| Our DFT code | r2scan+rvv10 | 500 | Mg1Hg2B12O21 | 10.572 | 19 | −43415.85141 | 4.0962 6.8388 | −0.004 | 0.0048 |
| Our DFT code | r2scan+rvv10 | 500 | Mg1Hg2B12O21 | 10.572 | 58 | −43415.85138 | 4.0962 6.8389 | −0.003 | 0.0045 |
| Our DFT code | r2scan+rvv10 | 500 | Mg1Hg2B12O21 | 10.572 | 23 | −43415.84539 | 4.0930 6.8109 | −0.288 | 0.0012 |
| Our DFT code | r2scan+rvv10 | 500 | Mg1Hg2B12O21 | 10.677 | 23 | −43415.82796 | 3.9674 6.6466 | −0.915 | 0.0023 |
| Our DFT code | r2scan+rvv10 | 500 | Mg1Hg2B12O21 | 10.677 | 23 | −43415.82506 | 3.9791 6.6915 | −1.031 | 0.0011 |
| Our DFT code | r2scan+rvv10 | 500 | Mg1Hg2B12O21 | 10.677 | 23 | −43415.82432 | 3.9383 6.6506 | −0.848 | 0.0012 |
| Our DFT code | r2scan+rvv10 | 500 | Mg1Hg2B12O21 | 10.572 | 23 | −43415.83934 | 4.0840 6.8012 | −0.441 | 0.0016 |
| Our DFT code | r2scan+rvv10 | 500 | Mg1Hg2B12O21 | 10.572 | 23 | −43415.84262 | 4.0869 6.8008 | −0.248 | 0.0018 |
| Our DFT code | r2scan+rvv10 | 500 | Mg1Hg2B12O21 | 10.520 | 23 | −43415.84746 | 4.1651 6.8941 | 0.017 | 0.0015 |
| Our DFT code | r2scan+rvv10 | 500 | Mg1Hg2B12O21 | 10.523 | 23 | −43415.84746 | 4.1608 6.8894 | 0.001 | 0.0018 |
| Our DFT code | r2scan+rvv10 | 500 | Mg1Hg2B12O21 | 10.377 | 23 | −43415.78367 | 4.3554 7.0537 | 0.103 | 0.0020 |
| Our DFT code | r2scan+rvv10 | 500 | Mg1Hg2B12O21 | 10.391 | 23 | −43415.78423 | 4.3240 7.0264 | −0.017 | 0.0013 |
| Our DFT code | r2scan+rvv10 | 500 | Mg1Hg2B12O21 | 10.388 | 23 | −43415.78430 | 4.3301 7.0324 | 0.003 | 0.0020 |
| Our DFT code | r2scan+rvv10 | 500 | Mg1Hg2B12O21 | 10.210 | 23 | −43415.56047 | 4.5556 7.2669 | 0.286 | 0.0012 |
| Our DFT code | r2scan+rvv10 | 500 | Mg1Hg2B12O21 | 10.245 | 23 | −43415.56190 | 4.4885 7.2067 | −0.007 | 0.0011 |
| Our DFT code | r2scan+rvv10 | 500 | Mg1Hg2B12O21 | 10.248 | 23 | −43415.56229 | 4.4836 7.2003 | −0.013 | 0.0014 |
| Our DFT code | r2scan+rvv10 | 500 | Mg1Hg2B12O21 | 10.108 | 23 | −43415.17129 | 4.6284 7.3935 | 0.232 | 0.0026 |
| Our DFT code | r2scan+rvv10 | 500 | Mg1Hg2B12O21 | 10.139 | 23 | −43415.16863 | 4.5653 7.3339 | −0.040 | 0.0012 |
| Our DFT code | r2scan+rvv10 | 500 | Mg1Hg2B12O21 | 10.138 | 23 | −43415.16915 | 4.5648 7.3351 | 0.003 | 0.0011 |
| Our DFT code | r2scan+rvv10 | 500 | Mg1Hg2B12O21 | 10.025 | 23 | −43414.62173 | 4.6529 7.4489 | 0.043 | 0.0127 |
| Our DFT code | r2scan+rvv10 | 500 | Mg1Hg2B12O21 | 10.045 | 23 | −43414.61548 | 4.6140 7.4011 | −0.099 | 0.0082 |
| Our DFT code | r2scan+rvv10 | 500 | Mg1Hg2B12O21 | 10.037 | 23 | −43414.61291 | 4.6208 7.4132 | 0.014 | 0.0107 |
| Our DFT code | r2scan+rvv10 | 500 | Mg1Hg2B12O21 | 9.927 | 23 | −43413.91607 | 4.6918 7.4290 | −0.454 | 0.0050 |
| Our DFT code | r2scan+rvv10 | 500 | Mg1Hg2B12O21 | 9.894 | 23 | −43413.89788 | 4.7430 7.5109 | −0.196 | 0.0049 |
| Our DFT code | r2scan+rvv10 | 500 | Mg1Hg2B12O21 | 9.870 | 23 | −43413.87540 | 4.7580 7.5344 | −0.064 | 0.0045 |
| Our DFT code | r2scan+rvv10 | 500 | Mg1Hg2B12O21 | 9.870 | 23 | −43413.87722 | 4.7537 7.5342 | 0.012 | 0.0072 |
| Our DFT code | r2scan+rvv10 | 500 | Mg1Hg2B12O21 | 9.689 | 23 | −43413.09180 | 5.0826 7.7974 | −0.384 | 0.0091 |
| Our DFT code | r2scan+rvv10 | 500 | Mg1Hg2B12O21 | 9.649 | 23 | −43413.14275 | 5.1005 7.7876 | −0.211 | 0.0028 |
| Our DFT code | r2scan+rvv10 | 500 | Mg1Hg2B12O21 | 9.625 | 23 | −43413.14815 | 5.1487 7.8626 | 0.073 | 0.0090 |
| Our DFT code | r2scan+rvv10 | 500 | Mg1Hg2B12O21 | 9.627 | 23 | −43413.13966 | 5.1421 7.8634 | −0.002 | 0.0079 |
| Our DFT code | r2scan+rvv10 | 500 | Mg1Hg2B12O21 | 9.379 | 23 | −43412.22170 | 5.5549 8.1556 | 1.125 | 0.0055 |
| Our DFT code | r2scan+rvv10 | 500 | Mg1Hg2B12O21 | 9.495 | 23 | −43412.29602 | 5.4093 8.0378 | 0.053 | 0.0068 |
| Our DFT code | r2scan+rvv10 | 500 | Mg1Hg2B12O21 | 9.512 | 23 | −43412.29375 | 5.3777 8.0169 | 0.064 | 0.0027 |
| Our DFT code | r2scan+rvv10 | 500 | Mg1Hg2B12O21 | 9.523 | 23 | −43412.29161 | 5.2574 7.8760 | 0.630 | 0.0045 |
| Our DFT code | r2scan+rvv10 | 500 | Mg1Hg2B12O21 | 9.613 | 23 | −43412.19178 | 5.1313 7.7861 | −0.194 | 0.0135 |
| Our DFT code | r2scan+rvv10 | 500 | Mg1Hg2B12O21 | 9.596 | 23 | −43412.22421 | 5.1423 7.8051 | 0.029 | 0.0047 |
| Our DFT code | r2scan+rvv10 | 500 | Mg1Hg2B12O21 | 9.596 | 23 | −43412.21609 | 5.1448 7.8159 | 0.072 | 0.0066 |
| Our DFT code | r2scan+rvv10 | 500 | Mg1Hg2B12O21 | 9.612 | 23 | −43412.21102 | 5.1230 7.8207 | 0.078 | 0.0040 |
| Our DFT code | r2scan+rvv10 | 500 | Mg1Hg2B12O21 | 9.679 | 23 | −43412.19563 | 5.0537 7.8596 | 0.107 | 0.0033 |
| Our DFT code | r2scan+rvv10 | 500 | Mg1Hg2B12O21 | 9.929 | 23 | −43412.10276 | 4.7905 7.7225 | −0.951 | 0.0052 |
| Our DFT code | r2scan+rvv10 | 500 | Mg1Hg2B12O21 | 9.717 | 23 | −43412.19219 | 5.0156 7.8593 | 0.086 | 0.0072 |
| Our DFT code | r2scan+rvv10 | 500 | Mg1Hg2B12O21 | 9.745 | 23 | −43412.18505 | 4.9887 7.8590 | 0.055 | 0.0072 |
| Our DFT code | r2scan+rvv10 | 500 | Mg1Hg2B12O21 | 9.847 | 23 | −43412.14761 | 4.8831 7.8046 | −0.242 | 0.0077 |
| Our DFT code | r2scan+rvv10 | 500 | Mg1Hg2B12O21 | 9.533 | 23 | −43411.19545 | 5.3572 7.7912 | −1.475 | 0.0053 |
| Our DFT code | r2scan+rvv10 | 500 | Mg1Hg2B12O21 | 9.369 | 23 | −43411.39420 | 5.4984 7.9140 | −0.414 | 0.0083 |
| Our DFT code | r2scan+rvv10 | 500 | Mg1Hg2B12O21 | 9.282 | 23 | −43412.07506 | 5.6047 7.9440 | 0.351 | 0.0093 |
| Our DFT code | r2scan+rvv10 | 500 | Mg1Hg2B12O21 | 9.257 | 23 | −43412.12890 | 5.6286 8.0095 | 0.392 | 0.0099 |
| Our DFT code | r2scan+rvv10 | 500 | Mg1Hg2B12O21 | 9.308 | 23 | −43412.19727 | 5.5579 7.9479 | 0.227 | 0.0075 |
| Our DFT code | r2scan+rvv10 | 500 | Mg1Hg2B12O21 | 9.333 | 23 | −43412.20314 | 5.5231 7.9043 | −0.013 | 0.0083 |
| Our DFT code | r2scan+rvv10 | 500 | Mg1Hg2B12O21 | 9.616 | 23 | −43412.67159 | 5.2355 8.0114 | −0.335 | 0.0047 |
| Our DFT code | r2scan+rvv10 | 500 | Mg1Hg2B12O21 | 9.568 | 23 | −43412.73518 | 5.3005 8.0105 | −0.193 | 0.0060 |
| Our DFT code | r2scan+rvv10 | 500 | Mg1Hg2B12O21 | 9.540 | 23 | −43412.75536 | 5.3362 8.0302 | 0.018 | 0.0102 |
| Our DFT code | r2scan+rvv10 | 500 | Mg1Hg2B12O21 | 9.569 | 23 | −43411.56088 | 5.3255 7.7384 | −1.213 | 0.0094 |
| Our DFT code | r2scan+rvv10 | 500 | Mg1Hg2B12O21 | 9.416 | 23 | −43411.68323 | 5.4786 7.9613 | 0.406 | 0.0033 |
| Our DFT code | r2scan+rvv10 | 500 | Mg1Hg2B12O21 | 9.468 | 23 | −43411.70044 | 5.4081 7.8991 | 0.010 | 0.0072 |
| Our DFT code | r2scan+rvv10 | 500 | Mg1Hg2B12O21 | 9.532 | 23 | −43411.97706 | 5.2653 7.8487 | 0.004 | 0.0050 |
| Our DFT code | r2scan+rvv10 | 500 | Mg1Hg2B12O21 | 9.404 | 23 | −43411.39575 | 5.5466 7.9401 | −0.007 | 0.0067 |
